# Inelastic neutron scattering: Li2Cr2AsBr5, polymorph S7

The nominal charges in Li2Cr2AsBr5 are Li +1, Cr +3, As -3 and Br -1.

Inelastic neutron scattering of polymorph S7: peaks of a powder's coherent one-phonon spectrum at 20 K, from the learned potential's phonons, averaged over Q from 2 to 10 1/Å
A peak is a bin, 0.62 meV wide, that stands over three combined standard errors above the dip between it and any higher one. The search starts after the first bin that lies wholly above 0.1 THz, and at most the ten highest are listed.
| Energy (meV) | THz | S (fm² per meV and atom) | Standard error of S over ten batches of directions |
| --- | --- | --- | --- |
| 6.5 | 1.57 | 0.3073 | ±0.0063 |
| 10.8 | 2.61 | 0.1794 | ±0.0025 |
| 13.3 | 3.21 | 0.1672 | ±0.0042 |
| 14.5 | 3.51 | 0.1236 | ±0.0034 |
| 15.8 | 3.81 | 0.1336 | ±0.0032 |
| 18.2 | 4.41 | 0.0744 | ±0.0023 |
| 20.1 | 4.85 | 0.0924 | ±0.0031 |
| 25.6 | 6.20 | 0.0184 | ±0.0008 |
| 32.4 | 7.84 | 0.0476 | ±0.0017 |
| 39.2 | 9.49 | 0.0049 | ±0.0003 |

Limits and warnings
The bars cover the sampling alone. Incoherent scattering, absorption, scattering by several phonons and the modes' widths are left out, as is which Q and E an instrument can reach.
In S7 41% of the rms force at 300 K isn't harmonic, so its values at that temperature and above are rough.
No separate long-range electric term is added to the phonons, so the splitting of longitudinal from transverse optical modes is missing at Γ and rough near it.
The potential has no spins, and magnetic scattering is left out.

Wall time and hardware
The phonons, the pair distributions and the neutron spectra together, in the learned potential, for S7 (20 atoms in the cell): 17 s on one H100 and 20 CPU cores, both shared with up to five other calculations.
